# A search for the voltage window for S1: TiRe6Si2O18

Its self-consistent runs, the preliminary ones and those for corrections included. Energies and band edges depend on the cutoff and k-points, and different programs and functionals share no zero
| Program | Functional | Cutoff (eV) | Cell | Å³/atom | k-points | Energy (eV) | Pressure (GPa) | Largest force (eV/Å) |
| --- | --- | --- | --- | --- | --- | --- | --- | --- |
| VASP | r2scan+rvv10 (spin) | 500 | Re4O8 | 10.384 | 12 | −281.70602 |  | 0.0788 |
| VASP | r2scan+rvv10 | 600 | Re4O8 | 10.298 | 20 | −281.79584 | 0.060 | 0.0034 |
| VASP | r2scan+rvv10 (spin) | 500 | Re4O8 | 10.298 | 30 | −281.78414 |  | 0.0148 |
| VASP | r2scan+rvv10 | 500 | Re4O8 | 10.298 | 30 | −281.78414 |  | 0.0146 |
| VASP | r2scan+rvv10 (spin) | 500 | Re4O8 | 10.298 | 30 | −281.78413 |  | 0.0146 |
| VASP | r2scan+rvv10 (spin) | 500 | Re4O8 | 10.298 | 30 | −281.87657 |  | 0.1856 |
| VASP | r2scan+rvv10 (spin) | 500 | Re8O16 | 10.298 | 20 | −563.55415 |  | 0.0157 |
| VASP | r2scan+rvv10 | 500 | Re4O8 | 10.298 | 32 | −281.77643 |  | 0.0156 |
| VASP | r2scan+rvv10 (spin) | 500 | Re8O16 | 10.298 | 18 | −563.56925 |  | 0.0138 |
| VASP | r2scan+rvv10 (spin) | 600 | Re4O8 | 10.349 | 12 | −281.90241 | −0.031 | 0.0061 |
| VASP | r2scan+rvv10 (spin) | 600 | Re4O8 | 10.349 | 39 | −281.91360 | −0.166 | 0.0064 |
| VASP | r2scan+rvv10 (spin) | 500 | Si3O6 | 12.652 | 13 | −88.07432 |  | 0.0494 |
| VASP | r2scan+rvv10 | 600 | Si3O6 | 12.206 | 7 | −88.09408 | −0.076 | 0.0245 |
| VASP | r2scan+rvv10 | 600 | Si3O6 | 12.206 | 27 | −88.09413 | −0.070 | 0.0245 |
| VASP | r2scan+rvv10 (spin) | 500 | Ti4O8 | 10.222 | 16 | −146.40333 |  | 0.0331 |
| VASP | r2scan+rvv10 | 600 | Ti4O8 | 10.145 | 12 | −146.45188 | 0.024 | 0.0082 |
| VASP | r2scan+rvv10 | 600 | Ti4O8 | 10.145 | 39 | −146.45347 | 0.033 | 0.0082 |
| VASP | r2scan+rvv10 (spin) | 500 | Ti2O4 | 10.403 | 15 | −73.14892 |  | 0.0108 |
| VASP | r2scan+rvv10 | 600 | Ti2O4 | 10.331 | 12 | −73.17050 | 0.100 | 0.0048 |
| VASP | r2scan+rvv10 | 600 | Ti2O4 | 10.331 | 42 | −73.17343 | 0.074 | 0.0068 |
| VASP | r2scan+rvv10 (spin) | 500 | Li4Ti2Si2O10 | 10.110 | 8 | −174.88400 |  | 0.1032 |
| VASP | r2scan+rvv10 | 600 | Li4Ti2Si2O10 | 9.981 | 7 | −174.93911 | 0.030 | 0.0397 |
| VASP | r2scan+rvv10 | 600 | Li4Ti2Si2O10 | 9.981 | 24 | −174.94061 | 0.027 | 0.0415 |
